# Adsorption by DFT for S1: RbYbAu3

Its self-consistent runs, the preliminary ones and those for corrections included. Energies and band edges depend on the cutoff and k-points, and different programs and functionals share no zero. A gap that is reported also takes in k-points off these meshes
| Program | Functional | Cutoff (eV) | Cell | Å³/atom | k-points | Energy (eV) | Band edges on its mesh (eV) | Pressure (GPa) | Largest force (eV/Å) |
| --- | --- | --- | --- | --- | --- | --- | --- | --- | --- |
| Our DFT code | r2scan+rvv10 | 500 | Rb2Yb2Au6 | 25.519 | 12 | −113127.57867 |  | −0.230 | 0.0246 |
| Our DFT code | r2scan+rvv10 | 500 | Rb2Yb2Au6 | 25.342 | 36 | −113127.60247 |  | −0.014 | 0.0093 |
| Our DFT code | r2scan+rvv10 | 500 | Rb2Yb2Au6 | 25.342 | 80 | −113127.60184 |  | −0.007 | 0.0286 |
| Our DFT code | r2scan+rvv10 | 500 | Rb2Au6Yb2 | 65.716 | 20 | −113126.62234 |  | −0.584 | 0.0122 |
| Our DFT code | r2scan+rvv10 | 500 | Rb4Au12Yb4H1 | 62.587 | 4 | −226268.82313 |  | −0.633 | 0.2892 |
| Our DFT code | r2scan+rvv10 | 500 | Rb4Au12Yb4H1 | 62.587 | 4 | −226268.57463 |  | −0.664 | 0.2888 |
| Our DFT code | r2scan+rvv10 | 500 | Rb4Au12Yb4H1 | 62.587 | 4 | −226268.58203 |  | −0.601 | 0.1887 |
| Our DFT code | r2scan+rvv10 | 500 | Rb4Au12Yb4H1 | 62.587 | 4 | −226268.51761 |  | −0.567 | 0.0995 |
| Our DFT code | r2scan+rvv10 | 500 | Rb4Au12Yb4H1 | 62.587 | 7 | −226268.89350 |  | −0.598 | 0.2311 |
| Our DFT code | r2scan+rvv10 | 500 | Rb4Au12Yb4H1 | 62.587 | 7 | −226268.64584 |  | −0.605 | 0.1758 |
| Our DFT code | r2scan+rvv10 | 500 | Rb4Au12Yb4H1 | 62.587 | 7 | −226268.64439 |  | −0.565 | 0.2709 |
| Our DFT code | r2scan+rvv10 | 500 | Rb4Au12Yb4H1 | 62.587 | 13 | −226268.89823 |  | −0.583 | 0.2397 |
| Our DFT code | r2scan+rvv10 | 500 | Rb4Au12Yb4 | 65.716 | 13 | −226253.23129 |  | −0.568 | 0.0220 |
| Our DFT code | r2scan+rvv10 | 500 | H2 | 975.000 | 1 | −31.80139 | −10.7587 0.1264 | 0.000 | 0.0089 |

Further known sources of error: the slab's atoms that were held still.
